# The Hubbard U and Hund's J: Li4Fe2SnBr14, polymorph S270

The nominal charges in Li4Fe2SnBr14 are Li +1, Fe +3, Sn +4 and Br -1.

Size of each open shell's moment, and the gap on a 2×2×1 k-mesh, in polymorph S270 (VASP)
| Functional | Fe d, mean (μB) | Gap (eV) |
| --- | --- | --- |
| r²SCAN+U, U = 0 eV | 3.756 | 1.533 |
| r²SCAN+U, U = 2 eV | 3.889 | 1.951 |
| r²SCAN+U, U = 4 eV | 4.014 | 2.188 |
| r²SCAN+U, U = 6 eV | 4.131 | 2.249 |
| r²SCAN+U, U = 8 eV | 4.242 | 2.278 |
| r²SCAN+U, U = 10 eV | 4.345 | 2.300 |
| HSE06 | 3.904 | 2.729 |

U at which r²SCAN+U matches HSE06. The error is numerical only, from the spread among atoms and the printed digits. It leaves out the k-mesh, the runs' convergence, the straight-line interpolation, HSE06's own error and the choice of what to match
| Element | U by the moment (eV) | U by the gap (eV) |
| --- | --- | --- |
| Fe | 2.24 ± 0.02 | none |

Linear response of one atom's shell in r²SCAN (VASP)
| Atom | Atoms in the cell | Nearest image (Å) | Shift (eV) | Bare χ₀ (1/eV) | Screened χ (1/eV) | U from these (eV) | U from the energies (eV) |
| --- | --- | --- | --- | --- | --- | --- | --- |
| Fe (atom 5) | 21 | 6.68 | ±0.4 | 0.3537 | 0.0880 | 8.54 | 8.53 |
| Fe (atom 5) | 21 | 6.68 | ±0.2 | 0.3525 | 0.0880 | 8.53 | 8.53 |

U and Hund's J by linear response. U's error adds in quadrature the printed digits, counts against energies, the halved shift (by the energies) and any change of cell, and J's the digits, two ways of weighing the spins and any change of cell
| Atom | U (eV) | J (eV) |
| --- | --- | --- |
| Fe (atom 5) | 8.54 ± 0.02 | 0.96 ± 0.20 |

Size of each open shell's moment, and the gap on a 2×2×1 k-mesh, in state S90 of polymorph S90, on which the adopted U was fixed (VASP)
| Functional | Fe d, mean (μB) | Gap (eV) |
| --- | --- | --- |
| r²SCAN+U, U = 0 eV | 3.750 | 1.573 |
| r²SCAN+U, U = 2 eV | 3.885 | 2.005 |
| r²SCAN+U, U = 4 eV | 4.011 | 2.162 |
| r²SCAN+U, U = 6 eV | 4.131 | 2.213 |
| r²SCAN+U, U = 8 eV | 4.242 | 2.237 |
| r²SCAN+U, U = 10 eV | 4.346 | 2.253 |
| HSE06 | 3.899 | 2.782 |

U at which r²SCAN+U matches HSE06. The error is numerical only, from the spread among atoms and the printed digits. It leaves out the k-mesh, the runs' convergence, the straight-line interpolation, HSE06's own error and the choice of what to match
| Element | U by the moment (eV) | U by the gap (eV) |
| --- | --- | --- |
| Fe | 2.22 ± 0.02 | none |

U adopted for this crystal in VASP, from polymorph S90. Each other calculation states the U that it ran with
| Element | U (eV) | Fixed by |
| --- | --- | --- |
| Fe | 2.2 | HSE06's moment |

Limits and warnings
The open shells' moments start parallel. That need not be the lowest spin order, so gaps in another order or on another k-mesh will differ. There is no spin–orbit coupling, and the atoms are held where r²SCAN+rVV10 put them. The runs leave out rVV10. A U belongs to the projectors on which it acts, here those of VASP's Fe_sv_GW, and doesn't carry over to another code or another PAW file. Only the atoms named were shifted. Any other kind of site may answer differently, which the errors leave out. A matched U is a fit to HSE06, and the linear response's is a curvature of r²SCAN's energy, so the two need not agree, and neither's error covers their difference. The response is from one cell only, whose size is untested, for Fe (atom 5). The adopted U was fixed earlier, on state S90 of polymorph S90, and can differ from this state's.

Wall time and hardware
VASP, r²SCAN+U at U = 4 eV, begun from free atoms: 21 atoms, 2×2×1 k-mesh, 69 s with any restarts, on 60 CPU cores (Intel(R) Xeon(R) Processor)
VASP, r²SCAN+U, begun from another U's orbitals: 21 atoms, 2×2×1 k-mesh, 5 runs with a median of 44 s (40 to 47 s) with any restarts, on 60 CPU cores (Intel(R) Xeon(R) Processor)
VASP, HSE06, begun from r²SCAN+U's orbitals: 21 atoms, 2×2×1 k-mesh, 161 s with any restarts, on 48 CPU cores (Intel(R) Xeon(R) Processor)
VASP, r²SCAN's ground state, from free atoms: 21 atoms, 3×3×2 k-mesh, 148 s with any restarts, on 60 CPU cores (Intel(R) Xeon(R) Processor)
VASP, r²SCAN, with the density held, after shifting one atom's levels: 21 atoms, 3×3×2 k-mesh, 7 runs with a median of 33 s (26 to 35 s) with any restarts, on 60 CPU cores (Intel(R) Xeon(R) Processor)
VASP, r²SCAN, self-consistent, after shifting one atom's levels: 21 atoms, 3×3×2 k-mesh, 6 runs with a median of 74 s (63 to 78 s) with any restarts, on 60 CPU cores (Intel(R) Xeon(R) Processor)
